# Thermal expansion and heat capacity: LiSn2Pd2Cl9, polymorph S4

The nominal charges in LiSn2Pd2Cl9 are Li +1, Sn +2, Pd +2 and Cl -1.

Thermal expansion and heat capacity of polymorph S4, from harmonic phonons in the learned potential
| At 300 K | Value | Error bar | The bar covers |
| --- | --- | --- | --- |
| Volume expansion, first order (10⁻⁶/K) | 108.4 | ±40.5 | supercell, mesh and strain; the two theories |
| Volume expansion, quasi-harmonic over volume (10⁻⁶/K) | 148.8 | ±40.6 | the two theories; the fit's range |
| Grüneisen parameter, αBV/Cv | 0.80 | ±0.29 | supercell, mesh and strain; the two theories |
| Cp (J/(K mol of atoms)) | 23.84 | ±0.44 | supercell, mesh and strain; the expansion's bar |
| Vibrational entropy (J/(K mol of atoms)) | 36.80 | ±0.01 | supercell, mesh and strain |
| Static bulk modulus (GPa) | 10.7 | ±0.1 | supercell, mesh and strain |
| Bulk modulus, quasi-harmonic over volume (GPa) | 7.4 | ±0.1 | the fit's range |
| Cp (J/(g K)) | 0.430 | ±0.008 | supercell, mesh and strain; the expansion's bar |
| Debye temperature of the hot limit, from the mean square frequency (K) | 387 | not calculated | nothing |

Linear expansion of S4 at 300 K, to first order (10⁻⁶/K)
| Run | Along a | Along b | Along c | Least principal value | Middle | Greatest |
| --- | --- | --- | --- | --- | --- | --- |
| Main | 72.1 | 64.3 | −7.4 | −18.3 | 38.1 | 88.5 |
| Repeated with other settings | 58.3 | 62.3 | 3.0 | −4.4 | 42.6 | 72.6 |

Against temperature
| T (K) | Volume expansion, first order (10⁻⁶/K) | Volume expansion, quasi-harmonic over volume (10⁻⁶/K) | Cp, first order (J/(g K)) | Bulk modulus, quasi-harmonic over volume (GPa) |
| --- | --- | --- | --- | --- |
| 100 | 94.2 | 106.3 | 0.281 | 9.6 |
| 200 | 105.4 | 129.8 | 0.391 | 8.5 |
| 300 | 108.4 | 148.8 | 0.430 | 7.4 |

Sources of the error bar on the first-order volume expansion of S4, added in quadrature
| Source | Arithmetic | Change (10⁻⁶/K) |
| --- | --- | --- |
| supercell, mesh and strain | 110.79 − 108.41 | 2.38 |
| the two theories | 148.82 − 108.41 | 40.41 |

Limits and warnings
No bar covers anharmonicity beyond the quasi-harmonic level or the functional's error.
In S4 91% of the rms force at 600 K isn't harmonic, so its values at that temperature and above are rough.
For Li in S4 45% of the rms force isn't harmonic at 100 K, so that element's motion is rough from there.
No separate long-range electric term is added to the phonons, so the splitting of longitudinal from transverse optical modes is missing at Γ and rough near it.
Values above room temperature assume that the phase survives.

Wall time and hardware
The relaxation and the phonons at rest, under strain and at each volume, with their tests, in the learned potential, for S4 (42 atoms in the cell): 171 s on one H100 and 20 CPU cores, both shared with up to five other calculations.


The route over volume fits a parabola to the phonons' free energy and entropy. On the same volumes, other polynomials give:
| T (K) | Fit | Volume expansion (10⁻⁶/K) | Bulk modulus (GPa) |
| --- | --- | --- | --- |
| 300 | Parabola, as above | 148.8 | 7.4 |
| 300 | Cubic | 134.6 | 8.1 |
| 300 | Quartic | 117.0 | 9.3 |
So these quasi-harmonic values hang on the fit's order, which no bar covers. The higher orders also follow the noise more, so they
  don't replace the parabola's.